# Thermoelectric transport: Y2Si3Se3F30, polymorph S73

The nominal charges in Y2Si3Se3F30 are Y +3, Si +4, Se +4 and F -1.

Seebeck coefficient from the bands alone at 300 K, by net doping, for S73 with a gap of 10.34 eV, in μV/K (VASP, r²SCAN without spin–orbit coupling; BoltzTraP2; ± is the largest change with a tenth of the k-points left out)
| State | Carriers | 10¹⁸ per cm³ | 10¹⁹ | 10²⁰ | 10¹⁹, with the rate following the density of states |
| --- | --- | --- | --- | --- | --- |
| S73 | electrons (too heavy for band transport) | −709 | −511 ± 1 | −311 | −529 |

Flat bands
The holes of S73 have a mass over 30, so a band's Seebeck coefficient doesn't apply to them.

No power factor or zT
Neither is given for holes and electrons, since their scattering wasn't calculated.
